# Local structure and the atoms' vibrations: Rb3Er2Cl3O12, polymorph S7

The nominal charges in Rb3Er2Cl3O12 are Rb +1, Er +3, Cl +5 and O -2.

Local structure and the atoms' vibrations of polymorph S7: near contacts, from the learned potential's harmonic phonons
| Pair | Contacts in the primitive cell | Mean length (Å) | Static variance (Å²) | Thermal σ² at 20 K (Å²) | At 300 K | Range of lengths (Å) | Range of σ² at 300 K |
| --- | --- | --- | --- | --- | --- | --- | --- |
| O–O from 1.21 Å | 8 | 1.207 | 0.0000 | 0.0013 | 0.0013 | 1.206 to 1.208 | 0.0013 to 0.0013 |
| O–O from 1.52 Å | 2 | 1.519 | 0.0000 | 0.0025 | 0.0026 | 1.519 to 1.519 | 0.0026 to 0.0026 |
| Rb–O | 4 | 2.753 | 0.0002 | 0.0048 | 0.0137 | 2.734 to 2.768 | 0.0133 to 0.0144 |
| Er–O | 24 | 2.328 | 0.0136 | 0.0037 | 0.0071 | 2.161 to 2.472 | 0.0042 to 0.0105 |
| Rb–Cl | 28 | 3.158 | 0.0041 | 0.0048 | 0.0171 | 3.091 to 3.367 | 0.0120 to 0.0455 |
| Er–Cl | 4 | 2.764 | 0.0001 | 0.0032 | 0.0083 | 2.755 to 2.773 | 0.0080 to 0.0085 |

The atoms' vibrations in S7, where β is the reduced partition function ratio for a nominal isotope one unit heavier than the element's mean mass
| Element | Kinetic energy at 300 K (meV) | Mean force constant (N/m) | 1000 ln β per mass unit at 300 K | At 600 K |
| --- | --- | --- | --- | --- |
| O | 55.01 | 323 | 36.94 | 12.26 |
| Cl | 40.60 | 52 | 1.94 | 0.49 |
| Rb | 39.47 | 47 | 0.31 | 0.08 |
| Er | 40.51 | 236 | 0.40 | 0.10 |

Limits and warnings
The motion is harmonic, so the peaks are symmetric. These values have no error bar of their own.
For these phonons DFT's structure of S7 was relaxed afresh in the learned potential, which changed it by 2.2% in volume and up to 1.13 Å in an atom's place. The phonons are those of the result, which can differ from the search's structure too.
With the force constants interpolated between the supercell's own wave vectors, S7 has imaginary modes down to 0.08i THz, which are left out of any sum that meets them. At q = (0, 0, 1/2) in the conventional cell's reciprocal axes, interpolation gives 0.08i THz, and a supercell that holds that wave vector gives 0.13 THz. So that mode is an artefact of the interpolation.
The potential has no spins, so magnetic order, its heat capacity and its coupling to the lattice are left out.
In S7 95% of the rms force at 100 K isn't harmonic, so its values at that temperature and above are rough.
No separate long-range electric term is added to the phonons, so the splitting of longitudinal from transverse optical modes is missing at Γ and rough near it.

Wall time and hardware
The phonons, the pair distributions and the neutron spectra together, in the learned potential, for S7 (40 atoms in the cell): 66 s on one H100 and 20 CPU cores, both shared with up to five other calculations.
